# A search for hops corrected by DFT for F2-1: Cs8Sr2Mn2HgPb3Br24

Its self-consistent runs
| Program | Functional | Cutoff (eV) | Cell | Å³/atom | k-points | Energy (eV) | Pressure (GPa) | Largest force (eV/Å) |
| --- | --- | --- | --- | --- | --- | --- | --- | --- |
| VASP | r2scan+rvv10 (spin, charge -1) | 600 | Cs15Sr4Pb6Hg2Mn4Br48 | 37.088 | 1 | −1722.42121 | 0.359 | 0.1692 |
| VASP | r2scan+rvv10 (spin, charge -1) | 600 | Cs15Sr4Pb6Hg2Mn4Br48 | 37.088 | 1 | −1722.44990 | 0.320 | 0.0238 |
| VASP | r2scan+rvv10 (spin, charge -1) | 600 | Cs15Sr4Pb6Hg2Mn4Br48 | 37.088 | 1 | −1722.39192 | 0.370 | 0.1587 |
| VASP | r2scan+rvv10 (spin, charge -1) | 600 | Cs15Sr4Pb6Hg2Mn4Br48 | 37.088 | 1 | −1722.42240 | 0.328 | 0.0331 |
| VASP | r2scan+rvv10 (spin, charge -1) | 600 | Cs15Sr4Pb6Hg2Mn4Br48 | 37.088 | 1 | −1722.38034 | 0.370 | 0.1627 |
| VASP | r2scan+rvv10 (spin, charge -1) | 600 | Cs15Sr4Pb6Hg2Mn4Br48 | 37.088 | 1 | −1722.41242 | 0.320 | 0.0395 |
| VASP | r2scan+rvv10 (spin, charge -1) | 600 | Cs15Sr4Pb6Hg2Mn4Br48 | 37.088 | 1 | −1722.34220 | 0.374 | 0.1649 |
| VASP | r2scan+rvv10 (spin, charge -1) | 600 | Cs15Sr4Pb6Hg2Mn4Br48 | 37.088 | 1 | −1722.37885 | 0.320 | 0.0346 |
| VASP | r2scan+rvv10 (spin, charge -1) | 600 | Cs15Sr4Pb6Hg2Mn4Br48 | 37.088 | 1 | −1721.39674 | 0.407 | 0.1665 |
| VASP | r2scan+rvv10 (spin, charge -1) | 600 | Cs15Sr4Pb6Hg2Mn4Br48 | 37.088 | 1 | −1721.43550 | 0.376 | 0.0488 |
| VASP | r2scan+rvv10 (spin, charge -1) | 600 | Cs15Sr4Pb6Hg2Mn4Br48 | 37.088 | 1 | −1721.41602 | 0.441 | 0.1669 |
| VASP | r2scan+rvv10 (spin, charge -1) | 600 | Cs15Sr4Pb6Hg2Mn4Br48 | 37.088 | 1 | −1721.45424 | 0.410 | 0.0697 |
| VASP | r2scan+rvv10 (spin, charge -1) | 600 | Cs15Sr4Pb6Hg2Mn4Br48 | 37.088 | 1 | −1721.40234 | 0.386 | 0.1651 |
| VASP | r2scan+rvv10 (spin, charge -1) | 600 | Cs15Sr4Pb6Hg2Mn4Br48 | 37.088 | 1 | −1721.44394 | 0.362 | 0.0316 |
